# A shear to the peak of the stress for F3-1: Sr5Ti9Hg3PbO27

Its self-consistent runs, the preliminary ones and those for corrections included. Energies and band edges depend on the cutoff and k-points, and different programs and functionals share no zero. A gap that is reported also takes in k-points off these meshes
| Program | Functional | Cutoff (eV) | Cell | Å³/atom | k-points | Energy (eV) | Band edges on its mesh (eV) | Pressure (GPa) | Largest force (eV/Å) |
| --- | --- | --- | --- | --- | --- | --- | --- | --- | --- |
| Our DFT code | r2scan+rvv10 | 500 | Sr5Pb1Hg3Ti9O27 | 11.748 | 13 | −109097.49770 | 10.3737 12.5984 | −0.001 | 0.0067 |
| Our DFT code | r2scan+rvv10 | 500 | Sr5Pb1Hg3Ti9O27 | 11.748 | 42 | −109097.49777 | 10.3674 12.5802 | −0.001 | 0.0070 |
| Our DFT code | r2scan+rvv10 | 500 | Sr5Pb1Hg3Ti9O27 | 11.748 | 16 | −109097.47767 | 10.3485 12.5961 | 0.132 | 0.0009 |
| Our DFT code | r2scan+rvv10 | 500 | Sr5Pb1Hg3Ti9O27 | 11.866 | 16 | −109097.44324 | 10.1741 12.4265 | −1.317 | 0.0018 |
| Our DFT code | r2scan+rvv10 | 500 | Sr5Pb1Hg3Ti9O27 | 11.866 | 16 | −109097.42995 | 10.1761 12.3780 | −1.516 | 0.0011 |
| Our DFT code | r2scan+rvv10 | 500 | Sr5Pb1Hg3Ti9O27 | 11.866 | 16 | −109097.44147 | 10.1846 12.4516 | −1.215 | 0.0012 |
| Our DFT code | r2scan+rvv10 | 500 | Sr5Pb1Hg3Ti9O27 | 11.748 | 16 | −109097.45887 | 10.3414 12.5850 | 0.099 | 0.0007 |
| Our DFT code | r2scan+rvv10 | 500 | Sr5Pb1Hg3Ti9O27 | 11.748 | 16 | −109097.46037 | 10.3504 12.6181 | 0.204 | 0.0012 |
| Our DFT code | r2scan+rvv10 | 500 | Sr5Pb1Hg3Ti9O27 | 11.761 | 16 | −109097.47842 | 10.3309 12.5815 | −0.002 | 0.0007 |
| Our DFT code | r2scan+rvv10 | 500 | Sr5Pb1Hg3Ti9O27 | 11.760 | 16 | −109097.47841 | 10.3316 12.5813 | 0.000 | 0.0024 |
| Our DFT code | r2scan+rvv10 | 500 | Sr5Pb1Hg3Ti9O27 | 11.796 | 16 | −109097.22134 | 10.2876 12.5295 | 0.588 | 0.0020 |
| Our DFT code | r2scan+rvv10 | 500 | Sr5Pb1Hg3Ti9O27 | 11.845 | 16 | −109097.22851 | 10.2170 12.4585 | −0.006 | 0.0007 |
| Our DFT code | r2scan+rvv10 | 500 | Sr5Pb1Hg3Ti9O27 | 11.848 | 16 | −109097.22933 | 10.2121 12.4561 | −0.005 | 0.0009 |
| Our DFT code | r2scan+rvv10 | 500 | Sr5Pb1Hg3Ti9O27 | 11.965 | 16 | −109096.63257 | 10.0639 12.3433 | 0.775 | 0.0019 |
| Our DFT code | r2scan+rvv10 | 500 | Sr5Pb1Hg3Ti9O27 | 12.033 | 16 | −109096.64989 | 9.9655 12.2505 | 0.096 | 0.0014 |
| Our DFT code | r2scan+rvv10 | 500 | Sr5Pb1Hg3Ti9O27 | 12.045 | 16 | −109096.65157 | 9.9521 12.2345 | −0.000 | 0.0018 |
| Our DFT code | r2scan+rvv10 | 500 | Sr5Pb1Hg3Ti9O27 | 12.242 | 16 | −109096.24005 | 9.7258 12.1615 | −1.549 | 0.0057 |
| Our DFT code | r2scan+rvv10 | 500 | Sr5Pb1Hg3Ti9O27 | 12.007 | 16 | −109096.48666 | 10.0605 12.4283 | 0.166 | 0.0045 |
| Our DFT code | r2scan+rvv10 | 500 | Sr5Pb1Hg3Ti9O27 | 12.017 | 16 | −109096.49312 | 10.0462 12.4052 | 0.076 | 0.0113 |
| Our DFT code | r2scan+rvv10 | 500 | Sr5Pb1Hg3Ti9O27 | 12.023 | 16 | −109096.49351 | 10.0365 12.4019 | 0.031 | 0.0078 |
| Our DFT code | r2scan+rvv10 | 500 | Sr5Pb1Hg3Ti9O27 | 12.027 | 16 | −109096.49355 | 10.0306 12.3980 | −0.009 | 0.0101 |
| Our DFT code | r2scan+rvv10 | 500 | Sr5Pb1Hg3Ti9O27 | 11.947 | 16 | −109096.95973 | 10.0701 12.3287 | −0.085 | 0.0009 |
| Our DFT code | r2scan+rvv10 | 500 | Sr5Pb1Hg3Ti9O27 | 11.939 | 16 | −109096.95958 | 10.0807 12.3383 | −0.005 | 0.0007 |
| Our DFT code | r2scan+rvv10 | 500 | Sr5Pb1Hg3Ti9O27 | 12.144 | 16 | −109096.42880 | 9.8610 12.3022 | −1.086 | 0.0089 |
| Our DFT code | r2scan+rvv10 | 500 | Sr5Pb1Hg3Ti9O27 | 11.956 | 16 | −109096.59680 | 10.1305 12.5056 | 0.298 | 0.0032 |
| Our DFT code | r2scan+rvv10 | 500 | Sr5Pb1Hg3Ti9O27 | 11.986 | 16 | −109096.60443 | 10.0905 12.4603 | −0.037 | 0.0073 |
| Our DFT code | r2scan+rvv10 | 500 | Sr5Pb1Hg3Ti9O27 | 11.983 | 16 | −109096.60446 | 10.0934 12.4645 | 0.006 | 0.0079 |
| Our DFT code | r2scan+rvv10 | 500 | Sr5Pb1Hg3Ti9O27 | 11.983 | 16 | −109096.60447 | 10.0927 12.4639 | 0.000 | 0.0082 |
| Our DFT code | r2scan+rvv10 | 500 | Sr5Pb1Hg3Ti9O27 | 11.992 | 16 | −109096.80798 | 10.0083 12.2783 | −0.016 | 0.0045 |
| Our DFT code | r2scan+rvv10 | 500 | Sr5Pb1Hg3Ti9O27 | 12.098 | 16 | −109096.49508 | 9.8972 12.1926 | −0.046 | 0.0115 |
| Our DFT code | r2scan+rvv10 | 500 | Sr5Pb1Hg3Ti9O27 | 12.086 | 16 | −109096.49797 | 9.9404 12.2347 | −0.006 | 0.0079 |
| Our DFT code | r2scan+rvv10 | 500 | Sr5Pb1Hg3Ti9O27 | 12.043 | 16 | −109096.57062 | 10.0019 12.4236 | −0.483 | 0.0085 |
| Our DFT code | r2scan+rvv10 | 500 | Sr5Pb1Hg3Ti9O27 | 11.809 | 16 | −109096.23716 | 10.3191 12.6922 | 2.576 | 0.0081 |
| Our DFT code | r2scan+rvv10 | 500 | Sr5Pb1Hg3Ti9O27 | 11.961 | 16 | −109096.61795 | 10.1194 12.5079 | 0.143 | 0.0056 |
| Our DFT code | r2scan+rvv10 | 500 | Sr5Pb1Hg3Ti9O27 | 11.978 | 16 | −109096.62387 | 10.0974 12.4899 | −0.037 | 0.0098 |
| Our DFT code | r2scan+rvv10 | 500 | Sr5Pb1Hg3Ti9O27 | 11.974 | 16 | −109096.62401 | 10.1065 12.4954 | 0.005 | 0.0136 |
| Our DFT code | r2scan+rvv10 | 500 | Sr5Pb1Hg3Ti9O27 | 11.974 | 16 | −109096.62402 | 10.1059 12.4949 | 0.001 | 0.0134 |
